# Thermal expansion and heat capacity: MnSn4HN3, polymorph S1686

The nominal charges in MnSn4HN3 are Mn +2, Sn +2, H -1 and N -3.

Thermal expansion and heat capacity of polymorph S1686, from harmonic phonons in the learned potential
| T (K) | Heat capacity at a fixed cell (J/(K mol of atoms)) | Vibrational entropy (J/(K mol of atoms)) |
| --- | --- | --- |
| 50 | 9.78 | 7.49 |
| 100 | 14.21 | 15.88 |
| 150 | 16.55 | 22.11 |
| 200 | 18.21 | 27.11 |
| 250 | 19.41 | 31.31 |
| 300 | 20.28 | 34.93 |
| 350 | 20.92 | 38.10 |
| 400 | 21.40 | 40.93 |
| 450 | 21.77 | 43.47 |
| 500 | 22.06 | 45.78 |
| 600 | 22.49 | 49.85 |
| 700 | 22.80 | 53.34 |
| 800 | 23.04 | 56.40 |
| 900 | 23.24 | 59.12 |
| 1000 | 23.41 | 61.58 |

Limits and warnings
Polymorph S1686's thermal expansion couldn't be calculated. To first order, warming to 300 K would strain it by 1.6% in the mean and 7.5% along one direction, and that theory is used only up to 1.7% and 3%. On the 22×12×4 mesh that gives the expansion, which can miss softer modes between its points, its lowest interpolated branch reaches 0.36i THz, and so soft a branch can make the strains from warming far too large.
For these phonons DFT's structure of S1686 was relaxed afresh in the learned potential, which changed it by 1.5% in volume and up to 0.45 Å in an atom's place. The phonons are those of the result, which can differ from the search's structure too.
With the force constants interpolated between the supercell's own wave vectors, S1686 has imaginary modes down to 0.37i THz, which are left out of any sum that meets them. At q = (1/2, 1/2, 0) in the conventional cell's reciprocal axes, interpolation gives 0.37i THz, and a supercell that holds that wave vector gives 0.36i THz. So the structure may distort when cold, and values that hang on the lowest modes are unsure.
The potential has no spins, so magnetic order, its heat capacity and its coupling to the lattice are left out.
In S1686 85% of the rms force at 100 K isn't harmonic, so its values at that temperature and above are rough.
No separate long-range electric term is added to the phonons, so the splitting of longitudinal from transverse optical modes is missing at Γ and rough near it.
Values above room temperature assume that the phase survives. The electrons' heat capacity is left out.

Wall time and hardware
The relaxation and the phonons at rest, under strain and at each volume, with their tests, in the learned potential, for S1686 (18 atoms in the cell): 66 s on one H100 and 20 CPU cores, both shared with up to five other calculations.
